# Local structure and the atoms' vibrations: LiInAgAuI6, polymorph S79

The nominal charges in LiInAgAuI6 are Li +1, In +3, Ag +1, Au +1 and I -1.

Local structure and the atoms' vibrations of polymorph S79: near contacts, from the learned potential's harmonic phonons
| Pair | Contacts in the primitive cell | Mean length (Å) | Static variance (Å²) | Thermal σ² at 20 K (Å²) | At 300 K | Range of lengths (Å) | Range of σ² at 300 K |
| --- | --- | --- | --- | --- | --- | --- | --- |
| Li–Ag | 2 | 3.364 | 0.0009 | 0.0125 | 0.0518 | 3.334 to 3.394 | 0.0510 to 0.0527 |
| Li–I | 16 | 2.752 | 0.0006 | 0.0094 | 0.0186 | 2.708 to 2.788 | 0.0156 to 0.0221 |
| Ag–Ag | 2 | 3.246 | 0.0000 | 0.0102 | 0.1106 | 3.241 to 3.251 | 0.1095 to 0.1118 |
| Ag–I | 16 | 2.877 | 0.0022 | 0.0031 | 0.0155 | 2.803 to 2.959 | 0.0112 to 0.0214 |
| Ag–Au from 3.01 Å | 6 | 3.049 | 0.0013 | 0.0052 | 0.0459 | 3.013 to 3.107 | 0.0338 to 0.0683 |
| Ag–Au from 3.78 Å | 6 | 3.787 | 0.0001 | 0.0064 | 0.0634 | 3.778 to 3.800 | 0.0588 to 0.0701 |
| In–I | 16 | 2.721 | 0.0000 | 0.0016 | 0.0040 | 2.718 to 2.725 | 0.0039 to 0.0041 |
| Au–I | 8 | 2.567 | 0.0000 | 0.0012 | 0.0031 | 2.563 to 2.571 | 0.0030 to 0.0031 |
| Au–Au | 2 | 3.064 | 0.0000 | 0.0040 | 0.0343 | 3.063 to 3.065 | 0.0328 to 0.0357 |

The atoms' vibrations in S79, where β is the reduced partition function ratio for a nominal isotope one unit heavier than the element's mean mass
| Element | Kinetic energy at 300 K (meV) | Mean force constant (N/m) | 1000 ln β per mass unit at 300 K | At 600 K |
| --- | --- | --- | --- | --- |
| Li | 44.48 | 32 | 27.79 | 7.11 |
| Ag | 39.22 | 38 | 0.16 | 0.04 |
| In | 40.35 | 145 | 0.53 | 0.13 |
| I | 39.45 | 68 | 0.20 | 0.05 |
| Au | 39.42 | 101 | 0.12 | 0.03 |

Limits and warnings
The motion is harmonic, so the peaks are symmetric. These values have no error bar of their own.
In S79 46% of the rms force at 300 K isn't harmonic, so its values at that temperature and above are rough.
No separate long-range electric term is added to the phonons, so the splitting of longitudinal from transverse optical modes is missing at Γ and rough near it.
Neutrons are strongly absorbed by natural In, and that absorption is left out.

Wall time and hardware
The phonons, the pair distributions and the neutron spectra together, in the learned potential, for S79 (40 atoms in the cell): 20 s on one H100 and 20 CPU cores, both shared with up to five other calculations.
